# A shear to the peak of the stress for F1-1: KRbTa3AuO9

Its self-consistent runs, the preliminary ones and those for corrections included. Energies and band edges depend on the cutoff and k-points, and different programs and functionals share no zero. A gap that is reported also takes in k-points off these meshes
| Program | Functional | Cutoff (eV) | Cell | Å³/atom | k-points | Energy (eV) | Band edges on its mesh (eV) | Pressure (GPa) | Largest force (eV/Å) |
| --- | --- | --- | --- | --- | --- | --- | --- | --- | --- |
| Our DFT code | r2scan+rvv10 | 500 | Rb4K4Au4Ta12O36 | 15.542 | 7 | −211735.23075 | 7.8861 10.2878 | −0.003 | 0.0091 |
| Our DFT code | r2scan+rvv10 | 500 | Rb4K4Au4Ta12O36 | 15.542 | 26 | −211735.23069 | 7.8875 10.2878 | −0.003 | 0.0091 |
| Our DFT code | r2scan+rvv10 | 500 | Rb4K4Au4Ta12O36 | 15.542 | 10 | −211735.21682 | 7.8632 10.3258 | 0.220 | 0.0008 |
| Our DFT code | r2scan+rvv10 | 500 | Rb4K4Au4Ta12O36 | 15.697 | 10 | −211735.18482 | 7.7490 10.1860 | −0.661 | 0.0016 |
| Our DFT code | r2scan+rvv10 | 500 | Rb4K4Au4Ta12O36 | 15.697 | 10 | −211735.18153 | 7.7445 10.1828 | −0.684 | 0.0016 |
| Our DFT code | r2scan+rvv10 | 500 | Rb4K4Au4Ta12O36 | 15.697 | 10 | −211735.19715 | 7.7358 10.2061 | −0.666 | 0.0009 |
| Our DFT code | r2scan+rvv10 | 500 | Rb4K4Au4Ta12O36 | 15.542 | 10 | −211735.20689 | 7.8661 10.3209 | 0.205 | 0.0013 |
| Our DFT code | r2scan+rvv10 | 500 | Rb4K4Au4Ta12O36 | 15.542 | 10 | −211735.21197 | 7.8609 10.3219 | 0.251 | 0.0025 |
| Our DFT code | r2scan+rvv10 | 500 | Rb4K4Au4Ta12O36 | 15.581 | 10 | −211735.22031 | 7.8311 10.2962 | −0.006 | 0.0013 |
| Our DFT code | r2scan+rvv10 | 500 | Rb4K4Au4Ta12O36 | 15.580 | 10 | −211735.22032 | 7.8316 10.2968 | −0.001 | 0.0004 |
| Our DFT code | r2scan+rvv10 | 500 | Rb4K4Au4Ta12O36 | 15.693 | 10 | −211735.06933 | 7.6592 10.2300 | −0.035 | 0.0010 |
| Our DFT code | r2scan+rvv10 | 500 | Rb4K4Au4Ta12O36 | 15.685 | 10 | −211735.06938 | 7.6653 10.2363 | 0.007 | 0.0013 |
| Our DFT code | r2scan+rvv10 | 500 | Rb4K4Au4Ta12O36 | 15.686 | 10 | −211735.06937 | 7.6648 10.2356 | 0.001 | 0.0025 |
| Our DFT code | r2scan+rvv10 | 500 | Rb4K4Au4Ta12O36 | 15.828 | 10 | −211734.61101 | 7.4429 10.1561 | −0.038 | 0.0008 |
| Our DFT code | r2scan+rvv10 | 500 | Rb4K4Au4Ta12O36 | 15.818 | 10 | −211734.61258 | 7.4508 10.1646 | 0.004 | 0.0022 |
| Our DFT code | r2scan+rvv10 | 500 | Rb4K4Au4Ta12O36 | 15.820 | 10 | −211734.61280 | 7.4501 10.1640 | −0.000 | 0.0017 |
| Our DFT code | r2scan+rvv10 | 500 | Rb4K4Au4Ta12O36 | 15.952 | 10 | −211733.90795 | 7.2408 10.1072 | 0.048 | 0.0013 |
| Our DFT code | r2scan+rvv10 | 500 | Rb4K4Au4Ta12O36 | 15.963 | 10 | −211733.91485 | 7.2344 10.1049 | 0.033 | 0.0014 |
| Our DFT code | r2scan+rvv10 | 500 | Rb4K4Au4Ta12O36 | 15.973 | 10 | −211733.91738 | 7.2278 10.0995 | 0.013 | 0.0017 |
| Our DFT code | r2scan+rvv10 | 500 | Rb4K4Au4Ta12O36 | 16.126 | 10 | −211733.17959 | 7.0109 10.0599 | 0.660 | 0.0027 |
| Our DFT code | r2scan+rvv10 | 500 | Rb4K4Au4Ta12O36 | 16.358 | 10 | −211733.27955 | 6.8784 9.8763 | −0.118 | 0.0022 |
| Our DFT code | r2scan+rvv10 | 500 | Rb4K4Au4Ta12O36 | 16.315 | 10 | −211733.27850 | 6.9028 9.9042 | 0.069 | 0.0008 |
| Our DFT code | r2scan+rvv10 | 500 | Rb4K4Au4Ta12O36 | 16.326 | 10 | −211733.27796 | 6.8967 9.8945 | 0.020 | 0.0009 |
| Our DFT code | r2scan+rvv10 | 500 | Rb4K4Au4Ta12O36 | 16.331 | 10 | −211733.27768 | 6.8941 9.8895 | −0.002 | 0.0011 |
| Our DFT code | r2scan+rvv10 | 500 | Rb4K4Au4Ta12O36 | 15.896 | 10 | −211734.28978 | 7.3373 10.1272 | −0.028 | 0.0013 |
| Our DFT code | r2scan+rvv10 | 500 | Rb4K4Au4Ta12O36 | 15.890 | 10 | −211734.28903 | 7.3418 10.1309 | −0.005 | 0.0014 |
| Our DFT code | r2scan+rvv10 | 500 | Rb4K4Au4Ta12O36 | 16.050 | 10 | −211733.52668 | 7.1177 10.0867 | 0.307 | 0.0021 |
| Our DFT code | r2scan+rvv10 | 500 | Rb4K4Au4Ta12O36 | 16.166 | 10 | −211733.56827 | 7.0412 10.0050 | 0.086 | 0.0017 |
| Our DFT code | r2scan+rvv10 | 500 | Rb4K4Au4Ta12O36 | 16.179 | 10 | −211733.56827 | 7.0326 9.9912 | 0.044 | 0.0012 |
| Our DFT code | r2scan+rvv10 | 500 | Rb4K4Au4Ta12O36 | 16.193 | 10 | −211733.56769 | 7.0237 9.9789 | −0.001 | 0.0022 |
| Our DFT code | r2scan+rvv10 | 500 | Rb4K4Au4Ta12O36 | 15.932 | 10 | −211734.10814 | 7.2842 10.1133 | −0.013 | 0.0014 |
| Our DFT code | r2scan+rvv10 | 500 | Rb4K4Au4Ta12O36 | 16.083 | 10 | −211733.73328 | 7.1244 10.0431 | −0.005 | 0.0010 |
| Our DFT code | r2scan+rvv10 | 500 | Rb4K4Au4Ta12O36 | 16.085 | 10 | −211733.73459 | 7.1228 10.0426 | −0.007 | 0.0016 |
